# A search for the first reaction for S10: In3Ag3N4O16

Its self-consistent runs, the preliminary ones and those for corrections included. Energies and band edges depend on the cutoff and k-points, and different programs and functionals share no zero
| Program | Functional | Cutoff (eV) | Cell | Å³/atom | k-points | Energy (eV) | Pressure (GPa) | Largest force (eV/Å) |
| --- | --- | --- | --- | --- | --- | --- | --- | --- |
| VASP | r2scan+rvv10 (spin) | 500 | In16O24 | 13.093 | 4 | −570.43758 |  | 0.0326 |
| VASP | r2scan+rvv10 | 600 | In16O24 | 13.003 | 3 | −570.41631 | 0.024 | 0.0049 |
| VASP | r2scan+rvv10 | 600 | In16O24 | 13.003 | 8 | −570.43170 | 0.065 | 0.0064 |
| VASP | r2scan+rvv10 (spin) | 500 | Ag8N8O24 | 13.100 | 6 | −373.24293 |  | 0.2237 |
| VASP | r2scan+rvv10 | 600 | Ag8N8O24 | 12.211 | 5 | −373.83251 | −0.008 | 0.0075 |
| VASP | r2scan+rvv10 | 600 | Ag8N8O24 | 12.211 | 16 | −373.83297 | −0.107 | 0.0080 |
| VASP | r2scan+rvv10 (spin) | 500 | In1N5O14 | 13.765 | 6 | −156.62825 |  | 0.7250 |
| VASP | r2scan+rvv10 | 600 | In1N5O14 | 12.179 | 6 | −156.93611 | −0.081 | 0.0377 |
| VASP | r2scan+rvv10 | 600 | In1N5O14 | 12.186 | 6 | −156.93715 | 0.017 | 0.0090 |
| VASP | r2scan+rvv10 | 600 | In1N5O14 | 12.186 | 18 | −156.93762 | −0.171 | 0.0089 |
| VASP | r2scan+rvv10 | 600 | C1O2 | 650.000 | 1 | −25.19194 | −0.000 | 0.0065 |
| VASP | r2scan+rvv10 | 600 | C1O2 | 650.000 | 1 | −25.19194 | −0.000 | 0.0066 |
| VASP | r2scan+rvv10 (spin) | 500 | C4O8 | 17.268 | 4 | −101.83379 |  | 0.3835 |
| VASP | r2scan+rvv10 | 600 | C4O8 | 13.412 | 4 | −102.13508 | −0.073 | 0.0234 |
| VASP | r2scan+rvv10 | 600 | C4O8 | 13.446 | 4 | −102.13466 | −0.009 | 0.0006 |
| VASP | r2scan+rvv10 | 600 | C4O8 | 13.446 | 15 | −102.13500 | −0.185 | 0.0004 |
| VASP | r2scan+rvv10 (spin) | 500 | C4O8 | 14.733 | 6 | −102.00402 |  | 0.3249 |
| VASP | r2scan+rvv10 | 600 | C4O8 | 13.441 | 4 | −102.13432 | −0.038 | 0.0099 |
| VASP | r2scan+rvv10 | 600 | C4O8 | 13.441 | 15 | −102.13514 | −0.208 | 0.0097 |
| VASP | r2scan+rvv10 (spin) | 500 | C2O4 | 14.759 | 18 | −50.96311 |  | 0.3321 |
| VASP | r2scan+rvv10 | 600 | C2O4 | 13.429 | 15 | −51.01568 | −0.078 | 0.0307 |
| VASP | r2scan+rvv10 | 600 | C2O4 | 13.429 | 60 | −51.01582 | −0.233 | 0.0301 |
| VASP | r2scan+rvv10 (spin) | 500 | Ag2C2O6 | 11.438 | 10 | −101.07505 |  | 0.2172 |
| VASP | r2scan+rvv10 (spin) | 600 | Ag2C2O6 | 11.213 | 16 | −101.15869 | 0.011 | 0.0037 |
| VASP | r2scan+rvv10 (spin) | 600 | Ag2C2O6 | 11.213 | 16 | −101.15868 | 0.012 | 0.0037 |
| VASP | r2scan+rvv10 | 500 | Ag2C2O6 | 11.213 | 24 | −101.08502 |  | 0.0107 |
| VASP | r2scan+rvv10 (spin) | 500 | Ag2C2O6 | 11.213 | 24 | −101.09815 |  | 0.0587 |
| VASP | r2scan+rvv10 (spin) | 500 | Ag2C2O6 | 11.213 | 24 | −101.08502 |  | 0.0088 |
| VASP | r2scan+rvv10 (spin) | 500 | Ag4C4O12 | 11.213 | 36 | −202.18381 |  | 0.0556 |
| VASP | r2scan+rvv10 (spin) | 500 | Ag2C2O6 | 11.213 | 28 | −101.08904 |  | 0.0671 |
| VASP | r2scan+rvv10 (spin) | 500 | Ag2C2O6 | 11.211 | 34 | −101.07174 |  | 0.8433 |
| VASP | r2scan+rvv10 (spin) | 500 | Ag2C2O6 | 11.213 | 16 | −101.09618 |  | 0.0410 |
| VASP | r2scan+rvv10 (spin) | 500 | Ag2C2O6 | 11.211 | 34 | −101.06680 |  | 1.0544 |
| VASP | r2scan+rvv10 (spin) | 500 | Ag2C2O6 | 11.211 | 34 | −101.06628 |  | 0.8278 |
| VASP | r2scan+rvv10 (spin) | 500 | Ag2C2O6 | 11.211 | 34 | −101.05903 |  | 0.9565 |
| VASP | r2scan+rvv10 (spin) | 600 | Ag2C2O6 | 11.379 | 23 | −101.26832 | −0.015 | 0.0049 |
| VASP | r2scan+rvv10 (spin) | 600 | Ag2C2O6 | 11.386 | 23 | −101.26854 | 0.004 | 0.0007 |
| VASP | r2scan+rvv10 (spin) | 600 | Ag2C2O6 | 11.386 | 116 | −101.26758 | −0.077 | 0.0089 |
| VASP | r2scan+rvv10 (spin) | 500 | Ag2C2O6 | 11.386 | 37 | −101.20397 |  | 0.0298 |
| VASP | r2scan+rvv10 (spin) | 500 | Ag2C2O6 | 11.386 | 37 | −101.25171 |  | 0.0701 |
| VASP | r2scan+rvv10 (spin) | 500 | Ag4C4O12 | 11.386 | 22 | −202.52988 |  | 0.1135 |
| VASP | r2scan+rvv10 (spin) | 600 | Ag4C4O12 | 11.386 | 28 | −202.65146 | −0.169 | 0.0890 |
| VASP | r2scan+rvv10 (spin) | 500 | In1N5O14 | 14.274 | 8 | −156.57009 |  | 0.6795 |
| VASP | r2scan+rvv10 | 600 | In1N5O14 | 12.158 | 7 | −156.93741 | −0.097 | 0.0381 |
| VASP | r2scan+rvv10 | 600 | In1N5O14 | 12.176 | 8 | −156.93685 | −0.033 | 0.0157 |
| VASP | r2scan+rvv10 | 600 | In1N5O14 | 12.176 | 33 | −156.93684 | −0.202 | 0.0152 |
| VASP | r2scan+rvv10 (spin) | 500 | Ag8N8O24 | 12.975 | 6 | −373.12702 |  | 0.2154 |
| VASP | r2scan+rvv10 | 600 | Ag8N8O24 | 12.205 | 5 | −373.83211 | 0.013 | 0.0277 |
| VASP | r2scan+rvv10 | 600 | Ag8N8O24 | 12.205 | 16 | −373.83377 | −0.108 | 0.0269 |
| VASP | r2scan+rvv10 (spin) | 500 | In1N5O14 | 12.866 | 6 | −156.76762 |  | 0.5281 |
| VASP | r2scan+rvv10 | 600 | In1N5O14 | 12.133 | 6 | −156.93717 | 0.038 | 0.0164 |
| VASP | r2scan+rvv10 | 600 | In1N5O14 | 12.133 | 18 | −156.93697 | −0.099 | 0.0154 |
| VASP | r2scan+rvv10 (spin) | 500 | Ag2N4O12 | 14.015 | 11 | −147.59592 |  | 0.3053 |
| VASP | r2scan+rvv10 (spin) | 600 | Ag2N4O12 | 12.094 | 11 | −147.99715 | −0.006 | 0.0275 |
| VASP | r2scan+rvv10 (spin) | 600 | Ag2N4O12 | 12.108 | 11 | −147.99751 | −0.026 | 0.0154 |
| VASP | r2scan+rvv10 (spin) | 600 | Ag2N4O12 | 12.108 | 46 | −147.99751 | −0.212 | 0.0140 |
| VASP | r2scan+rvv10 | 500 | Ag2N4O12 | 12.108 | 17 | −147.60730 |  | 0.1725 |
| VASP | r2scan+rvv10 (spin) | 500 | Ag2N4O12 | 12.108 | 17 | −147.89949 |  | 0.0498 |
| VASP | r2scan+rvv10 (spin) | 500 | Ag2N4O12 | 12.108 | 17 | −147.89810 |  | 0.0482 |
| VASP | r2scan+rvv10 (spin) | 500 | Ag4N8O24 | 12.108 | 11 | −295.74982 |  | 0.0534 |
| VASP | r2scan+rvv10 (spin) | 500 | Ag2N4O12 | 12.108 | 20 | −147.90019 |  | 0.0497 |
| VASP | r2scan+rvv10 (spin) | 500 | Ag4N8O24 | 12.108 | 11 | −295.75086 |  | 0.0512 |
| VASP | r2scan+rvv10 (spin) | 600 | Ag2N4O12 | 12.108 | 32 | −147.99725 | −0.212 | 0.0140 |
| VASP | r2scan+rvv10 (spin) | 500 | Ag2N4O12 | 14.015 | 20 | −147.59014 |  | 0.3054 |
| VASP | r2scan+rvv10 (spin) | 500 | Ag2N4O12 | 14.015 | 20 | −147.59367 |  | 0.2894 |
| VASP | r2scan+rvv10 (spin) | 500 | Ag4N8O24 | 14.015 | 11 | −295.22168 |  | 0.2953 |
| VASP | r2scan+rvv10 (spin) | 500 | Ag2N4O12 | 14.015 | 20 | −147.58997 |  | 0.3023 |
| VASP | r2scan+rvv10 | 600 | N1H3 | 487.500 | 1 | −20.19735 | −0.005 | 0.0050 |
| VASP | r2scan+rvv10 | 600 | N1H3 | 487.500 | 1 | −20.19734 | −0.005 | 0.0048 |
| VASP | r2scan+rvv10 (spin) | 500 | H12N4 | 7.914 | 8 | −82.50638 |  | 0.1259 |
| VASP | r2scan+rvv10 | 600 | H12N4 | 7.282 | 6 | −82.60072 | −0.082 | 0.0177 |
| VASP | r2scan+rvv10 | 600 | H12N4 | 7.282 | 22 | −82.60153 | −0.387 | 0.0177 |
| VASP | r2scan+rvv10 (spin) | 500 | H12N4 | 9.545 | 6 | −82.32498 |  | 0.1513 |
| VASP | r2scan+rvv10 | 600 | H12N4 | 7.247 | 4 | −82.60042 | −0.062 | 0.0246 |
| VASP | r2scan+rvv10 | 600 | H12N4 | 7.211 | 6 | −82.60067 | −0.013 | 0.0100 |
| VASP | r2scan+rvv10 | 600 | H12N4 | 7.211 | 22 | −82.60118 | −0.214 | 0.0098 |
| VASP | r2scan+rvv10 (spin) | 500 | H12N4 | 7.139 | 16 | −82.50115 |  | 0.1268 |
| VASP | r2scan+rvv10 | 600 | H12N4 | 6.924 | 10 | −82.57303 | −0.030 | 0.0196 |
| VASP | r2scan+rvv10 | 600 | H12N4 | 6.924 | 48 | −82.57322 | −0.315 | 0.0191 |
| VASP | r2scan+rvv10 (spin) | 500 | In2H2O4 | 9.994 | 18 | −87.36744 |  | 0.1048 |
| VASP | r2scan+rvv10 | 600 | In2H2O4 | 9.930 | 16 | −87.36784 | 0.122 | 0.0065 |
| VASP | r2scan+rvv10 | 600 | In2H2O4 | 9.930 | 54 | −87.36928 | 0.015 | 0.0069 |
| VASP | r2scan+rvv10 (spin) | 500 | In4H12O12 | 9.056 | 6 | −238.44565 |  | 0.1404 |
| VASP | r2scan+rvv10 | 600 | In4H12O12 | 8.925 | 6 | −238.50595 | 0.019 | 0.0221 |
| VASP | r2scan+rvv10 | 600 | In4H12O12 | 8.925 | 23 | −238.50644 | 0.013 | 0.0230 |
| VASP | r2scan+rvv10 (spin) | 500 | In2H12N6O24 | 9.880 | 6 | −313.55321 |  | 0.2294 |
| VASP | r2scan+rvv10 | 600 | In2H12N6O24 | 9.298 | 4 | −313.94194 | 0.051 | 0.0323 |
| VASP | r2scan+rvv10 | 600 | In2H12N6O24 | 9.298 | 12 | −313.94190 | −0.085 | 0.0321 |
| VASP | r2scan+rvv10 (spin) | 500 | In2H20N6O28 | 10.239 | 5 | −376.53497 |  | 0.3640 |
| VASP | r2scan+rvv10 | 600 | In2H20N6O28 | 9.241 | 4 | −377.13491 | 0.022 | 0.0295 |
| VASP | r2scan+rvv10 | 600 | In2H20N6O28 | 9.241 | 16 | −377.13583 | −0.132 | 0.0290 |
| VASP | r2scan+rvv10 (spin) | 500 | N6O12 | 13.943 | 4 | −126.93005 |  | 0.2889 |
| VASP | r2scan+rvv10 | 600 | N6O12 | 12.153 | 4 | −127.19616 | 0.094 | 0.0228 |
| VASP | r2scan+rvv10 | 600 | N6O12 | 12.153 | 11 | −127.19592 | −0.113 | 0.0236 |
| VASP | r2scan+rvv10 (spin) | 500 | Ag2N2O6 | 12.947 | 10 | −93.27181 |  | 0.2843 |
| VASP | r2scan+rvv10 | 600 | Ag2N2O6 | 11.998 | 5 | −93.43185 | −0.008 | 0.0122 |
| VASP | r2scan+rvv10 | 600 | Ag2N2O6 | 11.998 | 28 | −93.43222 | −0.117 | 0.0118 |
